# A search for the easiest hydrolysis for S2: Si3Ge3C10Se2S2N20F20

Its self-consistent runs, the preliminary ones and those for corrections included. Energies and band edges depend on the cutoff and k-points, and different programs and functionals share no zero
| Program | Functional | Cutoff (eV) | Cell | Å³/atom | k-points | Energy (eV) | Pressure (GPa) | Largest force (eV/Å) |
| --- | --- | --- | --- | --- | --- | --- | --- | --- |
| VASP | r2scan+rvv10 (spin) | 500 | N4 | 22.291 | 15 | −36.05273 |  | 0.8849 |
| VASP | r2scan+rvv10 | 600 | N4 | 20.298 | 9 | −36.10098 | 0.019 | 0.0264 |
| VASP | r2scan+rvv10 | 600 | N4 | 20.020 | 9 | −36.10134 | 0.048 | 0.0305 |
| VASP | r2scan+rvv10 | 600 | N4 | 20.020 | 39 | −36.10165 | −0.016 | 0.0299 |
| VASP | r2scan+rvv10 (spin) | 500 | Ge2F8 | 12.204 | 14 | −74.95175 |  | 0.1596 |
| VASP | r2scan+rvv10 | 600 | Ge2F8 | 11.506 | 12 | −74.97485 | 0.079 | 0.0029 |
| VASP | r2scan+rvv10 | 600 | Ge2F8 | 11.506 | 42 | −74.97567 | 0.035 | 0.0038 |
| VASP | r2scan+rvv10 (spin) | 500 | Si1F4 | 17.475 | 8 | −36.79527 |  | 0.0254 |
| VASP | r2scan+rvv10 | 600 | Si1F4 | 14.416 | 7 | −36.85606 | 0.001 | 0.0049 |
| VASP | r2scan+rvv10 | 600 | Si1F4 | 14.459 | 8 | −36.85616 | −0.000 | 0.0004 |
| VASP | r2scan+rvv10 | 600 | Si1F4 | 14.459 | 20 | −36.85610 | −0.087 | 0.0003 |
| VASP | r2scan+rvv10 (spin) | 500 | Ge2S4 | 24.378 | 8 | −60.55473 |  | 0.0582 |
| VASP | r2scan+rvv10 | 600 | Ge2S4 | 23.320 | 6 | −60.57655 | 0.040 | 0.0013 |
| VASP | r2scan+rvv10 | 600 | Ge2S4 | 23.320 | 22 | −60.57772 | 0.098 | 0.0071 |
| VASP | r2scan+rvv10 (spin) | 500 | Ge1F4 | 15.865 | 8 | −37.29475 |  | 0.1978 |
| VASP | r2scan+rvv10 | 600 | Ge1F4 | 14.602 | 7 | −37.30974 | −0.041 | 0.0002 |
| VASP | r2scan+rvv10 | 600 | Ge1F4 | 14.602 | 20 | −37.30936 | −0.008 | 0.0012 |
| VASP | r2scan+rvv10 | 600 | O1H2 | 650.000 | 1 | −15.06425 | −0.002 | 0.0013 |
| VASP | r2scan+rvv10 | 600 | O1H2 | 650.000 | 1 | −15.06427 | −0.002 | 0.0012 |
| VASP | r2scan+rvv10 | 600 | F1H1 | 975.000 | 1 | −9.02222 | 0.001 | 0.0004 |
| VASP | r2scan+rvv10 (spin) | 500 | Ge2O4 | 9.317 | 24 | −61.27382 |  | 0.2154 |
| VASP | r2scan+rvv10 | 600 | Ge2O4 | 9.285 | 16 | −61.29690 | −0.192 | 0.0018 |
| VASP | r2scan+rvv10 | 600 | Ge2O4 | 9.285 | 72 | −61.30058 | 0.066 | 0.0069 |
| VASP | r2scan+rvv10 (spin) | 500 | Ge2H16N4F12 | 8.667 | 6 | −203.18699 |  | 0.1526 |
| VASP | r2scan+rvv10 | 600 | Ge2H16N4F12 | 7.919 | 6 | −203.47324 | 0.103 | 0.0205 |
| VASP | r2scan+rvv10 | 600 | Ge2H16N4F12 | 7.919 | 15 | −203.47346 | −0.156 | 0.0209 |
| VASP | r2scan+rvv10 (spin) | 500 | Ge6S12 | 27.490 | 10 | −181.20037 |  | 1.1828 |
| VASP | r2scan+rvv10 | 600 | Ge6S12 | 25.395 | 7 | −181.58875 | −0.049 | 0.0288 |
| VASP | r2scan+rvv10 | 600 | Ge6S12 | 25.320 | 7 | −181.58914 | −0.005 | 0.0073 |
| VASP | r2scan+rvv10 | 600 | Ge6S12 | 25.320 | 31 | −181.59742 | 0.201 | 0.0093 |
| VASP | r2scan+rvv10 (spin) | 500 | Ge4O2F10 | 11.432 | 14 | −131.68139 |  | 0.1333 |
| VASP | r2scan+rvv10 | 600 | Ge4O2F10 | 11.230 | 8 | −131.68426 | 0.014 | 0.0294 |
| VASP | r2scan+rvv10 | 600 | Ge4O2F10 | 11.230 | 42 | −131.68490 | −0.092 | 0.0299 |
| VASP | r2scan+rvv10 (spin) | 500 | Si2H4F12 | 13.967 | 11 | −111.66588 |  | 0.0742 |
| VASP | r2scan+rvv10 | 600 | Si2H4F12 | 11.149 | 6 | −111.89963 | −0.044 | 0.0356 |
| VASP | r2scan+rvv10 | 600 | Si2H4F12 | 11.162 | 8 | −111.90117 | 0.014 | 0.0059 |
| VASP | r2scan+rvv10 | 600 | Si2H4F12 | 11.162 | 34 | −111.89938 | −0.028 | 0.0059 |
| VASP | r2scan+rvv10 (spin) | 500 | Ge2H14N4F10 | 9.386 | 10 | −182.85619 |  | 0.1437 |
| VASP | r2scan+rvv10 | 600 | Ge2H14N4F10 | 8.786 | 8 | −183.02797 | 0.036 | 0.0253 |
| VASP | r2scan+rvv10 | 600 | Ge2H14N4F10 | 8.786 | 32 | −183.02685 | −0.140 | 0.0252 |
